# A pull to the peak of the stress for S1: Sc3Si2As3F32

Its self-consistent runs, the preliminary ones and those for corrections included. Energies and band edges depend on the cutoff and k-points, and different programs and functionals share no zero. A gap that is reported also takes in k-points off these meshes
| Program | Functional | Cutoff (eV) | Cell | Å³/atom | k-points | Energy (eV) | Band edges on its mesh (eV) | Pressure (GPa) | Largest force (eV/Å) |
| --- | --- | --- | --- | --- | --- | --- | --- | --- | --- |
| Our DFT code | r2scan+rvv10 | 500 | Sc3Si2As3F32 | 14.097 | 10 | −48219.20744 | −0.9335 5.3433 | −0.001 | 0.0031 |
| Our DFT code | r2scan+rvv10 | 500 | Sc3Si2As3F32 | 14.097 | 38 | −48219.20746 | −0.9335 5.3433 | −0.001 | 0.0032 |
| Our DFT code | r2scan+rvv10 | 500 | Sc3Si2As3F32 | 14.158 | 18 | −48219.19736 | −0.9907 5.2967 | −0.183 | 0.0021 |
| Our DFT code | r2scan+rvv10 | 500 | Sc3Si2As3F32 | 14.300 | 18 | −48219.18718 | −1.0963 5.1978 | −0.475 | 0.0010 |
| Our DFT code | r2scan+rvv10 | 500 | Sc3Si2As3F32 | 14.300 | 18 | −48219.19371 | −1.0876 5.1911 | −0.318 | 0.0008 |
| Our DFT code | r2scan+rvv10 | 500 | Sc3Si2As3F32 | 14.157 | 18 | −48219.19469 | −0.9894 5.2961 | −0.164 | 0.0008 |
| Our DFT code | r2scan+rvv10 | 500 | Sc3Si2As3F32 | 14.157 | 18 | −48219.19412 | −0.9866 5.2975 | −0.192 | 0.0024 |
| Our DFT code | r2scan+rvv10 | 500 | Sc3Si2As3F32 | 14.157 | 18 | −48219.19406 | −0.9943 5.2871 | −0.200 | 0.0011 |
| Our DFT code | r2scan+rvv10 | 500 | Sc3Si2As3F32 | 14.173 | 18 | −48219.19757 | −0.9995 5.2911 | −0.180 | 0.0013 |
| Our DFT code | r2scan+rvv10 | 500 | Sc3Si2As3F32 | 14.394 | 18 | −48219.06657 | −1.1802 5.1468 | −0.637 | 0.0013 |
| Our DFT code | r2scan+rvv10 | 500 | Sc3Si2As3F32 | 14.441 | 18 | −48219.07040 | −1.2054 5.1227 | −0.621 | 0.0010 |
| Our DFT code | r2scan+rvv10 | 500 | Sc3Si2As3F32 | 14.443 | 18 | −48219.07030 | −1.2076 5.1203 | −0.632 | 0.0008 |
| Our DFT code | r2scan+rvv10 | 500 | Sc3Si2As3F32 | 14.776 | 18 | −48218.70911 | −1.3353 4.7876 | −1.130 | 0.0006 |
| Our DFT code | r2scan+rvv10 | 500 | Sc3Si2As3F32 | 14.745 | 18 | −48218.70815 | −1.3165 4.8278 | −1.076 | 0.0018 |
| Our DFT code | r2scan+rvv10 | 500 | Sc3Si2As3F32 | 14.760 | 18 | −48218.70985 | −1.3283 4.8108 | −1.074 | 0.0010 |
| Our DFT code | r2scan+rvv10 | 500 | Sc3Si2As3F32 | 15.050 | 18 | −48218.58067 | −1.5594 4.6208 | −0.984 | 0.0035 |
| Our DFT code | r2scan+rvv10 | 500 | Sc3Si2As3F32 | 14.767 | 18 | −48218.68717 | −1.3657 4.7844 | −0.182 | 0.0060 |
| Our DFT code | r2scan+rvv10 | 500 | Sc3Si2As3F32 | 14.650 | 18 | −48218.69651 | −1.2966 4.8666 | −0.114 | 0.0055 |
| Our DFT code | r2scan+rvv10 | 500 | Sc3Si2As3F32 | 14.591 | 18 | −48218.69952 | −1.2606 4.9016 | −0.060 | 0.0045 |
| Our DFT code | r2scan+rvv10 | 500 | Sc3Si2As3F32 | 14.623 | 18 | −48218.69998 | −1.2803 4.8759 | −0.093 | 0.0093 |
| Our DFT code | r2scan+rvv10 | 500 | Sc3Si2As3F32 | 14.628 | 18 | −48218.70004 | −1.2816 4.8735 | −0.090 | 0.0056 |
| Our DFT code | r2scan+rvv10 | 500 | Sc3Si2As3F32 | 14.712 | 18 | −48218.69553 | −1.3293 4.8076 | −0.129 | 0.0088 |
| Our DFT code | r2scan+rvv10 | 500 | Sc3Si2As3F32 | 14.632 | 18 | −48218.69997 | −1.2852 4.8698 | −0.094 | 0.0037 |
| Our DFT code | r2scan+rvv10 | 500 | Sc3Si2As3F32 | 14.628 | 18 | −48218.70000 | −1.2829 4.8712 | −0.097 | 0.0058 |
| Our DFT code | r2scan+rvv10 | 500 | Sc3Si2As3F32 | 14.606 | 18 | −48218.69986 | −1.2695 4.8880 | −0.077 | 0.0062 |
| Our DFT code | r2scan+rvv10 | 500 | Sc3Si2As3F32 | 14.625 | 18 | −48218.70000 | −1.2813 4.8742 | −0.091 | 0.0042 |
| Our DFT code | r2scan+rvv10 | 500 | Sc3Si2As3F32 | 14.629 | 18 | −48218.69994 | −1.2845 4.8723 | −0.091 | 0.0101 |
| Our DFT code | r2scan+rvv10 | 500 | Sc3Si2As3F32 | 14.628 | 18 | −48218.69996 | −1.2819 4.8710 | −0.092 | 0.0041 |
| Our DFT code | r2scan+rvv10 | 500 | Sc3Si2As3F32 | 14.605 | 18 | −48218.91241 | −1.3219 4.9728 | −0.873 | 0.0018 |
| Our DFT code | r2scan+rvv10 | 500 | Sc3Si2As3F32 | 14.615 | 18 | −48218.91275 | −1.3277 4.9654 | −0.899 | 0.0015 |
| Our DFT code | r2scan+rvv10 | 500 | Sc3Si2As3F32 | 14.909 | 18 | −48218.59412 | −1.4784 4.7410 | −1.005 | 0.0016 |
| Our DFT code | r2scan+rvv10 | 500 | Sc3Si2As3F32 | 14.641 | 18 | −48218.71090 | −1.2900 4.8804 | −0.254 | 0.0046 |
| Our DFT code | r2scan+rvv10 | 500 | Sc3Si2As3F32 | 14.503 | 18 | −48218.71734 | −1.2073 4.9768 | −0.106 | 0.0030 |
| Our DFT code | r2scan+rvv10 | 500 | Sc3Si2As3F32 | 14.474 | 18 | −48218.71891 | −1.1903 4.9954 | −0.093 | 0.0063 |
| Our DFT code | r2scan+rvv10 | 500 | Sc3Si2As3F32 | 14.486 | 18 | −48218.71916 | −1.1978 4.9850 | −0.104 | 0.0091 |
| Our DFT code | r2scan+rvv10 | 500 | Sc3Si2As3F32 | 14.493 | 18 | −48218.71915 | −1.2025 4.9813 | −0.111 | 0.0016 |
| Our DFT code | r2scan+rvv10 | 500 | Sc3Si2As3F32 | 14.494 | 18 | −48218.71916 | −1.2031 4.9810 | −0.111 | 0.0031 |
| Our DFT code | r2scan+rvv10 | 500 | Sc3Si2As3F32 | 14.688 | 18 | −48218.81542 | −1.3599 4.8904 | −0.996 | 0.0026 |
| Our DFT code | r2scan+rvv10 | 500 | Sc3Si2As3F32 | 14.830 | 18 | −48218.60699 | −1.3457 4.7354 | −1.091 | 0.0069 |
| Our DFT code | r2scan+rvv10 | 500 | Sc3Si2As3F32 | 14.784 | 18 | −48218.64926 | −1.4011 4.8291 | −0.902 | 0.0016 |
| Our DFT code | r2scan+rvv10 | 500 | Sc3Si2As3F32 | 14.515 | 18 | −48218.71538 | −1.2038 4.9563 | −0.075 | 0.0054 |
| Our DFT code | r2scan+rvv10 | 500 | Sc3Si2As3F32 | 14.482 | 18 | −48218.72827 | −1.1947 5.0049 | −0.229 | 0.0097 |
| Our DFT code | r2scan+rvv10 | 500 | Sc3Si2As3F32 | 14.422 | 18 | −48218.73068 | −1.1594 5.0443 | −0.157 | 0.0073 |
| Our DFT code | r2scan+rvv10 | 500 | Sc3Si2As3F32 | 14.412 | 18 | −48218.73122 | −1.1521 5.0476 | −0.123 | 0.0089 |
| Our DFT code | r2scan+rvv10 | 500 | Sc3Si2As3F32 | 14.423 | 18 | −48218.73131 | −1.1606 5.0429 | −0.136 | 0.0099 |
| Our DFT code | r2scan+rvv10 | 500 | Sc3Si2As3F32 | 14.451 | 18 | −48218.73073 | −1.1776 5.0227 | −0.180 | 0.0058 |
| Our DFT code | r2scan+rvv10 | 500 | Sc3Si2As3F32 | 14.427 | 18 | −48218.73134 | −1.1634 5.0392 | −0.147 | 0.0066 |
| Our DFT code | r2scan+rvv10 | 500 | Sc3Si2As3F32 | 14.422 | 18 | −48218.73134 | −1.1587 5.0404 | −0.144 | 0.0069 |
| Our DFT code | r2scan+rvv10 | 500 | Sc3Si2As3F32 | 14.384 | 18 | −48218.72773 | −1.1295 5.0666 | −0.110 | 0.0028 |
| Our DFT code | r2scan+rvv10 | 500 | Sc3Si2As3F32 | 14.420 | 18 | −48218.73127 | −1.1576 5.0433 | −0.139 | 0.0019 |
| Our DFT code | r2scan+rvv10 | 500 | Sc3Si2As3F32 | 14.425 | 18 | −48218.73135 | −1.1608 5.0393 | −0.144 | 0.0063 |
